# More states and competing phases in DFT: Na3Li3In3Ga3Cu4C4

DFT here is VASP in r²SCAN+rVV10.

NaC12, as DFT relaxed it:
P6/mmm; a 4.279, b 4.279, c 7.656, α 90.0, β 90.0, γ 120.0
Na 1a 0.000 0.000 0.000
C 12n 0.667 0.667 0.709
Na has 12 C at 2.64 Å; C–C contacts of 1.43 Å.

The relaxation of NaC12 on the coarser k-mesh, printed by the script:
step   energy/eV  volume/Å³  force/(eV/Å)  pressure/GPa  cycles
   1  -121.72745    129.831        0.2778        -1.358       9
   2  -121.77777    127.238        0.2706        -0.715      10
   3  -121.82278    124.543        0.2333        -0.483       9
   4  -121.84495    121.887        0.0794        -0.173       9
   5  -121.84674    121.497        0.0298        -0.144       7
   6  -121.84677    121.412        0.0007        -0.093       8

VASP's OSZICAR for NaC12, on the final 9×9×5 k-mesh:
       N       E                     dE             d eps       ncg     rms          rms(c)
DAV:   1    -0.121815898310E+03   -0.12182E+03   -0.20165E+00  4240   0.144E+01    0.105E+00
DAV:   2    -0.121798869202E+03    0.17029E-01   -0.78429E-02  4504   0.215E+00    0.590E-01
DAV:   3    -0.121793300067E+03    0.55691E-02   -0.20682E-02  5008   0.107E+00    0.880E-02
DAV:   4    -0.121793133475E+03    0.16659E-03   -0.12942E-03  4552   0.269E-01    0.398E-02
DAV:   5    -0.121793022201E+03    0.11127E-03   -0.64079E-05  4536   0.538E-02    0.768E-03
DAV:   6    -0.121793005679E+03    0.16522E-04   -0.41596E-06  3896   0.152E-02    0.232E-03
DAV:   7    -0.121792994698E+03    0.10981E-04   -0.12619E-06  3264   0.789E-03    0.107E-03
DAV:   8    -0.121792995136E+03   -0.43762E-06   -0.23130E-07  2640   0.495E-03
   1 F= -.12179300E+03 E0= -.12178774E+03  d E =-.105056E-01

LiC9, as DFT relaxed it:
C2/m; a 4.285, b 7.422, c 10.569, α 90.0, β 90.2, γ 90.0
Li 4i 0.502 0.000 0.673
C 4i 0.836 0.000 0.847
C 8j 0.836 0.333 0.847
C 4i 0.169 0.000 0.847
C 8j 0.169 0.333 0.847
C 4i 0.166 0.000 0.500
C 8j 0.167 0.333 0.500
Li has 12 C at 2.32 Å; C–C contacts of 1.43 Å.

The relaxation of LiC9 on the coarser k-mesh, printed by the script:
step   energy/eV  volume/Å³  force/(eV/Å)  pressure/GPa  cycles
   1  -186.37648    172.149        0.2203        -1.134       9
   2  -186.37946    169.045        0.2091        -0.401      10
   3  -186.39912    168.643        0.0537         0.166       9
   4   -186.4009    168.494        0.0189        -0.112       9
   5   -186.4028    168.136        0.0341        -0.298       8
   6  -186.40755    167.379        0.0996        -0.744       8
   7  -186.41512    166.578        0.2377         -1.16       9
   8  -186.42457    166.841         0.175        -1.084       8
   9  -186.44291    168.524        0.2023        -0.066      11
  10  -186.44695    167.831        0.0766        -0.204       9
  11  -186.44824    167.912        0.0346        -0.139      10
  12  -186.44855    168.074        0.0146        -0.119      10

VASP's OSZICAR for LiC9, on the final 9×9×3 k-mesh:
       N       E                     dE             d eps       ncg     rms          rms(c)
DAV:   1    -0.186458096614E+03   -0.18646E+03   -0.32569E+00 10672   0.167E+01    0.188E+00
DAV:   2    -0.186368242962E+03    0.89854E-01   -0.58234E-01 12024   0.265E+00    0.947E-01
DAV:   3    -0.186367979639E+03    0.26332E-03   -0.49782E-02 11376   0.966E-01    0.554E-01
DAV:   4    -0.186368392210E+03   -0.41257E-03   -0.81891E-03 11616   0.399E-01    0.623E-02
DAV:   5    -0.186368488863E+03   -0.96653E-04   -0.34818E-04 12032   0.852E-02    0.268E-02
DAV:   6    -0.186368508677E+03   -0.19814E-04   -0.50145E-05 12200   0.364E-02    0.640E-03
DAV:   7    -0.186368500328E+03    0.83490E-05   -0.54698E-06  8440   0.101E-02    0.446E-03
DAV:   8    -0.186368491737E+03    0.85910E-05   -0.83354E-07  6912   0.589E-03    0.673E-04
DAV:   9    -0.186368491336E+03    0.40102E-06   -0.26712E-07  6800   0.376E-03
   1 F= -.18636849E+03 E0= -.18636032E+03  d E =-.163389E-01

LiC6, as DFT relaxed it:
P6/mmm; a 4.302, b 4.302, c 3.637, α 90.0, β 90.0, γ 120.0
Li 1a 0.000 0.000 0.000
C 6k 0.000 0.334 0.500
Li has 12 C at 2.32 Å; C–C contacts of 1.43–1.44 Å.

The relaxation of LiC6 on the coarser k-mesh, printed by the script:
step  energy/eV  volume/Å³  force/(eV/Å)  pressure/GPa  cycles
   1  -63.53613     59.325        0.0016        -2.165       9
   2   -63.5394     58.505        0.0146         0.047       9
   3  -63.53942     58.302        0.0006         0.085      10

VASP's OSZICAR for LiC6, on the final 9×9×9 k-mesh:
       N       E                     dE             d eps       ncg     rms          rms(c)
DAV:   1    -0.635397384470E+02   -0.63540E+02   -0.10531E+00  3852   0.135E+01    0.961E-01
DAV:   2    -0.635345490060E+02    0.51894E-02   -0.26217E-02  4852   0.120E+00    0.547E-01
DAV:   3    -0.635337308765E+02    0.81813E-03   -0.57804E-03  4624   0.587E-01    0.890E-02
DAV:   4    -0.635338740382E+02   -0.14316E-03   -0.23639E-04  4624   0.110E-01    0.359E-02
DAV:   5    -0.635339446393E+02   -0.70601E-04   -0.14495E-05  4600   0.334E-02    0.603E-03
DAV:   6    -0.635339279114E+02    0.16728E-04   -0.44893E-07  2872   0.533E-03    0.214E-03
DAV:   7    -0.635339196415E+02    0.82698E-05   -0.11770E-07  2520   0.336E-03    0.261E-04
DAV:   8    -0.635339200401E+02   -0.39856E-06   -0.22652E-08  2452   0.190E-03
   1 F= -.63533920E+02 E0= -.63530307E+02  d E =-.722678E-02

Ga3Cu7, as DFT relaxed it:
P-1; a 6.338, b 8.649, c 9.533, α 72.1, β 82.0, γ 89.0
Ga 2i 0.792 0.528 0.945
Ga 2i 0.623 0.996 0.632
Ga 2i 0.925 0.281 0.513
Ga 2i 0.146 0.260 0.813
Ga 2i 0.309 0.833 0.099
Ga 2i 0.513 0.618 0.624
Cu 1a 0.000 0.000 0.000
Cu 1b 0.000 0.000 0.500
Cu 2i 0.316 0.137 0.053
Cu 2i 0.842 0.445 0.708
Cu 2i 0.152 0.559 0.780
Cu 2i 0.454 0.699 0.861
Cu 2i 0.284 0.156 0.564
Cu 2i 0.354 0.008 0.834
Cu 2i 0.262 0.852 0.655
Cu 2i 0.553 0.292 0.652
Cu 2i 0.841 0.754 0.713
Cu 2i 0.039 0.970 0.254
Cu 2i 0.779 0.549 0.440
Cu 2i 0.473 0.404 0.869
Cu 2i 0.064 0.754 0.923
Ga has 9 to 11 neighbours at 2.41–2.90 Å (uncounted ones from 2.91, among them Ga); Cu has 11 to 13 neighbours at 2.40–2.81 Å (uncounted ones from 2.89).

The relaxation of Ga3Cu7 on the coarser k-mesh, printed by the script:
step   energy/eV  volume/Å³  force/(eV/Å)  pressure/GPa  cycles
   1  -431.45604    498.963        0.1537        -1.784      35
   2   -431.5341    492.329        0.0284         0.053      24

VASP's OSZICAR for Ga3Cu7, on the final 6×4×4 k-mesh:
       N       E                     dE             d eps       ncg     rms          rms(c)
DAV:   1    -0.432534306497E+03   -0.43253E+03   -0.14309E+01 32544   0.189E+01    0.159E+01
DAV:   2    -0.431893589266E+03    0.64072E+00   -0.11346E+01 30592   0.280E+01    0.919E+00
DAV:   3    -0.431585291116E+03    0.30830E+00   -0.25553E+00 32560   0.192E+01    0.507E+00
DAV:   4    -0.431546398356E+03    0.38893E-01   -0.43902E-01 34776   0.968E+00    0.371E+00
DAV:   5    -0.431581419113E+03   -0.35021E-01   -0.47307E-01 43856   0.273E+00    0.469E+00
DAV:   6    -0.431597512750E+03   -0.16094E-01   -0.16283E-01 57240   0.999E-01    0.573E+00
DAV:   7    -0.431589306327E+03    0.82064E-02   -0.22986E-02 36768   0.164E+00    0.770E+00
DAV:   8    -0.431600333799E+03   -0.11027E-01   -0.41539E-02 52144   0.139E+00    0.611E+00
DAV:   9    -0.431610020014E+03   -0.96862E-02   -0.45884E-02 38672   0.150E+00    0.370E+00
DAV:  10    -0.431589348141E+03    0.20672E-01   -0.12875E-01 37736   0.265E+00    0.140E+01
DAV:  11    -0.431597018976E+03   -0.76708E-02   -0.39484E-02 41248   0.133E+00    0.188E+01
DAV:  12    -0.431598291029E+03   -0.12721E-02   -0.15049E-02 49888   0.470E-01    0.203E+01
DAV:  13    -0.431595799648E+03    0.24914E-02   -0.24699E-03 42624   0.292E-01    0.209E+01
DAV:  14    -0.431593891139E+03    0.19085E-02   -0.16367E-03 52464   0.155E-01    0.215E+01
DAV:  15    -0.431591958054E+03    0.19331E-02   -0.66676E-04 50992   0.124E-01    0.220E+01
DAV:  16    -0.431585035615E+03    0.69224E-02   -0.17060E-03 43032   0.284E-01    0.244E+01
DAV:  17    -0.431586891953E+03   -0.18563E-02   -0.60241E-04 51352   0.104E-01    0.234E+01
DAV:  18    -0.431591536573E+03   -0.46446E-02   -0.14933E-02 37712   0.110E+00    0.142E+01
DAV:  19    -0.431592010929E+03   -0.47436E-03   -0.12368E-02 51800   0.480E-01    0.113E+01
DAV:  20    -0.431596397962E+03   -0.43870E-02   -0.12771E-02 50192   0.383E-01    0.931E+00
DAV:  21    -0.431597460352E+03   -0.10624E-02   -0.36464E-03 52776   0.229E-01    0.909E+00
DAV:  22    -0.431602299366E+03   -0.48390E-02   -0.13334E-02 52432   0.269E-01    0.783E+00
DAV:  23    -0.431602916428E+03   -0.61706E-03   -0.76129E-03 56704   0.232E-01    0.548E+00
DAV:  24    -0.431602144620E+03    0.77181E-03   -0.18530E-03 53224   0.133E-01    0.481E+00
DAV:  25    -0.431599988849E+03    0.21558E-02   -0.70378E-04 51072   0.104E-01    0.328E+00
DAV:  26    -0.431599264859E+03    0.72399E-03   -0.25557E-04 42672   0.652E-02    0.281E+00
DAV:  27    -0.431598003814E+03    0.12610E-02   -0.29107E-04 37448   0.151E-01    0.186E+00
DAV:  28    -0.431597056729E+03    0.94708E-03   -0.41379E-04 37776   0.132E-01    0.102E+00
DAV:  29    -0.431596524992E+03    0.53174E-03   -0.27614E-04 45040   0.760E-02    0.501E-01
DAV:  30    -0.431596147380E+03    0.37761E-03   -0.62085E-04 37584   0.215E-01    0.367E-01
DAV:  31    -0.431596492960E+03   -0.34558E-03   -0.24191E-04 40152   0.116E-01    0.138E-01
DAV:  32    -0.431596500110E+03   -0.71498E-05   -0.68057E-05 32552   0.580E-02
   1 F= -.43159650E+03 E0= -.43157502E+03  d E =-.429537E-01

Li2In, as DFT relaxed it:
Cmcm; a 4.623, b 10.242, c 4.649, α 90.0, β 90.0, γ 90.0
Li 4c 0.500 0.757 0.750
Li 4c 0.000 0.911 0.750
In 4c 0.000 0.588 0.750
Li has 8 or 13 neighbours at 2.79–3.30 Å (uncounted ones from 3.28); In has 13 neighbours at 2.81–3.30 Å (uncounted ones from 3.39).

The relaxation of Li2In on the coarser k-mesh, printed by the script:
step  energy/eV  volume/Å³  force/(eV/Å)  pressure/GPa  cycles
   1  -62.75217    112.242         0.086        -0.684      11
   2  -62.75709    110.012        0.0815        -0.092      15
   3  -62.76572    109.838        0.0347        -0.068      12
   4  -62.76663    110.061        0.0147        -0.147      13

VASP's OSZICAR for Li2In, on the final 8×7×7 k-mesh:
       N       E                     dE             d eps       ncg     rms          rms(c)
DAV:   1    -0.627876620418E+02   -0.62788E+02   -0.15322E+00 12744   0.974E+00    0.306E+00
DAV:   2    -0.627952700690E+02   -0.76080E-02   -0.72306E-02 14016   0.495E+00    0.172E+00
DAV:   3    -0.627997621798E+02   -0.44921E-02   -0.65553E-03 14712   0.156E+00    0.491E-01
DAV:   4    -0.628013043372E+02   -0.15422E-02   -0.76924E-04 12600   0.577E-01    0.485E-02
DAV:   5    -0.628012162384E+02    0.88099E-04   -0.13611E-04 14808   0.254E-01    0.290E-02
DAV:   6    -0.628012720811E+02   -0.55843E-04   -0.28488E-05 11936   0.799E-02    0.178E-02
DAV:   7    -0.628012344859E+02    0.37595E-04   -0.64044E-07  6488   0.205E-02    0.430E-03
DAV:   8    -0.628012281071E+02    0.63789E-05   -0.45811E-07  6304   0.208E-02    0.983E-04
DAV:   9    -0.628012329628E+02   -0.48557E-05   -0.30263E-07  6480   0.231E-02    0.641E-04
DAV:  10    -0.628012318374E+02    0.11254E-05   -0.20380E-07  6104   0.154E-02
   1 F= -.62801232E+02 E0= -.62797711E+02  d E =-.704145E-02

LiGaCu2, as DFT relaxed it:
Fm-3m; a 5.789, b 5.789, c 5.789, α 90.0, β 90.0, γ 90.0
Li 4b 0.500 0.000 0.000
Ga 4a 0.000 0.000 0.000
Cu 8c 0.250 0.750 0.750
Li has 8 neighbours at 2.51 Å; Ga has 14 neighbours at 2.51–2.89 Å; Cu has 14 neighbours at 2.51–2.89 Å.

The relaxation of LiGaCu2 on the coarser k-mesh, printed by the script:
step  energy/eV  volume/Å³  force/(eV/Å)  pressure/GPa  cycles
   1  -36.86946     49.602             0        -2.135      13
   2  -36.87699     48.513             0           0.1      11

VASP's OSZICAR for LiGaCu2, on the final 10×10×10 k-mesh:
       N       E                     dE             d eps       ncg     rms          rms(c)
DAV:   1    -0.368994006307E+02   -0.36899E+02   -0.83162E-01  4536   0.822E+00    0.367E+00
DAV:   2    -0.368877146573E+02    0.11686E-01   -0.18345E-01  4648   0.710E+00    0.287E+00
DAV:   3    -0.368817262485E+02    0.59884E-02   -0.42911E-02  3424   0.358E+00    0.244E+00
DAV:   4    -0.368824052009E+02   -0.67895E-03   -0.75991E-03  3944   0.121E+00    0.133E+00
DAV:   5    -0.368831011680E+02   -0.69597E-03   -0.28120E-03  3640   0.512E-01    0.265E+00
DAV:   6    -0.368821220323E+02    0.97914E-03   -0.14788E-03  3808   0.177E-01    0.694E-01
DAV:   7    -0.368820376344E+02    0.84398E-04   -0.32084E-05  3648   0.344E-02    0.365E-01
DAV:   8    -0.368819915135E+02    0.46121E-04   -0.53716E-06  3976   0.164E-02    0.139E-01
DAV:   9    -0.368819766176E+02    0.14896E-04   -0.91297E-07  2952   0.709E-03    0.509E-02
DAV:  10    -0.368819719180E+02    0.46996E-05   -0.16531E-07  2624   0.330E-03    0.212E-02
DAV:  11    -0.368819692384E+02    0.26796E-05   -0.66481E-08  1888   0.216E-03    0.457E-03
DAV:  12    -0.368819686474E+02    0.59098E-06   -0.21582E-08  1608   0.151E-03
   1 F= -.36881969E+02 E0= -.36878194E+02  d E =-.755011E-02

LiC12, as DFT relaxed it:
P6/mmm; a 4.275, b 4.275, c 6.930, α 90.0, β 90.0, γ 120.0
Li 1a 0.000 0.000 0.000
C 12n 0.667 0.667 0.733
Li has 12 C at 2.34 Å; C–C contacts of 1.42–1.43 Å.

The relaxation of LiC12 on the coarser k-mesh, printed by the script:
step   energy/eV  volume/Å³  force/(eV/Å)  pressure/GPa  cycles
   1  -122.87585    111.487        0.0198        -1.053       7
   2   -122.8805    110.401        0.0093        -0.142       8
   3  -122.88092    109.697        0.0016         0.065       8

VASP's OSZICAR for LiC12, on the final 9×9×5 k-mesh:
       N       E                     dE             d eps       ncg     rms          rms(c)
DAV:   1    -0.122864185911E+03   -0.12286E+03   -0.19840E+00  3884   0.153E+01    0.122E+00
DAV:   2    -0.122852021806E+03    0.12164E-01   -0.57321E-02  4440   0.136E+00    0.669E-01
DAV:   3    -0.122849125515E+03    0.28963E-02   -0.15780E-02  4276   0.803E-01    0.103E-01
DAV:   4    -0.122849344767E+03   -0.21925E-03   -0.13204E-03  4392   0.182E-01    0.521E-02
DAV:   5    -0.122849408426E+03   -0.63659E-04   -0.55977E-05  4520   0.523E-02    0.913E-03
DAV:   6    -0.122849414249E+03   -0.58229E-05   -0.11044E-05  3624   0.173E-02    0.352E-03
DAV:   7    -0.122849413618E+03    0.63116E-06   -0.76174E-07  2544   0.735E-03
   1 F= -.12284941E+03 E0= -.12284621E+03  d E =-.641723E-02

GaCu5, as DFT relaxed it:
P-62m; a 4.406, b 4.406, c 4.185, α 90.0, β 90.0, γ 120.0
Ga 1b 0.000 0.000 0.500
Cu 3f 0.665 0.000 0.000
Cu 2d 0.667 0.333 0.500
Ga has 12 neighbours at 2.54–2.56 Å; Cu has 12 neighbours at 2.54–2.56 Å.

The relaxation of GaCu5 on the coarser k-mesh, printed by the script:
step  energy/eV  volume/Å³  force/(eV/Å)  pressure/GPa  cycles
   1  -64.20687     71.645         0.019        -2.972      19
   2  -64.22171     70.193        0.0035         0.219      12
   3  -64.22157     70.278        0.0007         0.296      11
   4  -64.22084     70.471        0.0025        -0.485      12
   5  -64.22148     70.351        0.0007        -0.165      13

VASP's OSZICAR for GaCu5, on the final 8×9×9 k-mesh:
       N       E                     dE             d eps       ncg     rms          rms(c)
DAV:   1    -0.650239190733E+02   -0.65024E+02   -0.49373E+00  7952   0.370E+01    0.108E+01
DAV:   2    -0.644960439373E+02    0.52788E+00   -0.55921E+00  6848   0.529E+01    0.663E+00
DAV:   3    -0.642236419834E+02    0.27240E+00   -0.15088E+00  7680   0.352E+01    0.333E+00
DAV:   4    -0.641934898571E+02    0.30152E-01   -0.21721E-01  7568   0.997E+00    0.248E+00
DAV:   5    -0.641974511836E+02   -0.39613E-02   -0.35014E-02  6368   0.190E+00    0.249E+00
DAV:   6    -0.642061883971E+02   -0.87372E-02   -0.78025E-03  8176   0.265E+00    0.296E+00
DAV:   7    -0.641987918752E+02    0.73965E-02   -0.11064E-01  6608   0.606E+00    0.786E+00
DAV:   8    -0.642394856315E+02   -0.40694E-01   -0.32031E-01  7200   0.660E+00    0.222E+01
DAV:   9    -0.641927252617E+02    0.46760E-01   -0.98828E-01  6960   0.130E+01    0.803E+00
DAV:  10    -0.641953034723E+02   -0.25782E-02   -0.87484E-02  6736   0.433E+00    0.171E+00
DAV:  11    -0.641951477138E+02    0.15576E-03   -0.61288E-03  7584   0.103E+00    0.139E+00
DAV:  12    -0.641950070831E+02    0.14063E-03   -0.30021E-04  7088   0.198E-01    0.121E+00
DAV:  13    -0.641949075890E+02    0.99494E-04   -0.99362E-04  7200   0.375E-01    0.280E-01
DAV:  14    -0.641949084404E+02   -0.85139E-06   -0.62345E-05  7504   0.672E-02    0.178E-01
DAV:  15    -0.641949066008E+02    0.18396E-05   -0.23315E-05  7600   0.540E-02    0.393E-02
DAV:  16    -0.641949085584E+02   -0.19576E-05   -0.13073E-06  3920   0.114E-02    0.131E-02
DAV:  17    -0.641949086495E+02   -0.91053E-07   -0.38226E-07  3392   0.537E-03
   1 F= -.64194909E+02 E0= -.64189615E+02  d E =-.105867E-01

LiGa, as DFT relaxed it:
Fd-3m (origin choice 1); a 6.138, b 6.138, c 6.138, α 90.0, β 90.0, γ 90.0
Li 8a 0.500 0.000 0.500
Ga 8b 0.000 0.000 0.500
Li has 14 neighbours at 2.66–3.07 Å; Ga has 14 neighbours at 2.66–3.07 Å.

The relaxation of LiGa on the coarser k-mesh, printed by the script:
step  energy/eV  volume/Å³  force/(eV/Å)  pressure/GPa  cycles
   1  -31.49376     58.972             0        -1.124      11
   2  -31.49722       57.8             0        -0.055      13

VASP's OSZICAR for LiGa, on the final 9×9×9 k-mesh:
       N       E                     dE             d eps       ncg     rms          rms(c)
DAV:   1    -0.315429200132E+02   -0.31543E+02   -0.88752E-01  3336   0.696E+00    0.539E+00
DAV:   2    -0.315349302036E+02    0.79898E-02   -0.66491E-02  3368   0.315E+00    0.390E+00
DAV:   3    -0.315416625788E+02   -0.67324E-02   -0.14376E-02  2696   0.981E-01    0.247E+00
DAV:   4    -0.315445198273E+02   -0.28572E-02   -0.47314E-03  2520   0.922E-01    0.388E+00
DAV:   5    -0.315406347894E+02    0.38850E-02   -0.13559E-03  2640   0.365E-01    0.182E+00
DAV:   6    -0.315402725603E+02    0.36223E-03   -0.89778E-05  2792   0.495E-02    0.923E-01
DAV:   7    -0.315400617349E+02    0.21083E-03   -0.61432E-06  2720   0.197E-02    0.358E-01
DAV:   8    -0.315400242573E+02    0.37478E-04   -0.13212E-06  2584   0.123E-02    0.189E-01
DAV:   9    -0.315400004636E+02    0.23794E-04   -0.23685E-07  2088   0.549E-03    0.692E-02
DAV:  10    -0.315399908562E+02    0.96074E-05   -0.13130E-07  1952   0.283E-03    0.117E-02
DAV:  11    -0.315399882949E+02    0.25613E-05   -0.29903E-08  1176   0.203E-03    0.376E-04
DAV:  12    -0.315399876966E+02    0.59827E-06   -0.10854E-08  1144   0.112E-03
   1 F= -.31539988E+02 E0= -.31538337E+02  d E =-.330146E-02
